# Inelastic neutron scattering: TiMn2Se4O2, polymorph S27

The nominal charges in TiMn2Se4O2 are Ti +4, Mn +4, Se -2 and O -2.

Inelastic neutron scattering of polymorph S27: peaks of a powder's coherent one-phonon spectrum at 20 K, from the learned potential's phonons, averaged over Q from 2 to 10 1/Å
A peak is a bin, 1.16 meV wide, that stands over three combined standard errors above the dip between it and any higher one. The search starts after the first bin that lies wholly above 0.1 THz, and at most the ten highest are listed.
| Energy (meV) | THz | S (fm² per meV and atom) | Standard error of S over ten batches of directions |
| --- | --- | --- | --- |
| 5.2 | 1.27 | 0.2777 | ±0.0067 |
| 11.1 | 2.67 | 0.1664 | ±0.0033 |
| 16.9 | 4.08 | 0.1366 | ±0.0025 |
| 27.3 | 6.61 | 0.0298 | ±0.0005 |
| 32.0 | 7.73 | 0.0501 | ±0.0014 |
| 36.6 | 8.86 | 0.0586 | ±0.0021 |
| 39.0 | 9.42 | 0.0540 | ±0.0011 |
| 45.9 | 11.11 | 0.0168 | ±0.0008 |
| 57.6 | 13.92 | 0.0246 | ±0.0009 |
| 62.2 | 15.05 | 0.0260 | ±0.0009 |

Limits and warnings
The bars cover the sampling alone. Incoherent scattering, absorption, scattering by several phonons and the modes' widths are left out, as is which Q and E an instrument can reach.
In S27 52% of the rms force at 600 K isn't harmonic, so its values at that temperature and above are rough.
For Ti in S27 45% of the rms force isn't harmonic at 300 K, so that element's motion is rough from there.
No separate long-range electric term is added to the phonons, so the splitting of longitudinal from transverse optical modes is missing at Γ and rough near it.
The potential has no spins, and magnetic scattering is left out.

Wall time and hardware
The phonons, the pair distributions and the neutron spectra together, in the learned potential, for S27 (18 atoms in the cell): 19 s on one H100 and 20 CPU cores, both shared with up to five other calculations.
